# Ordering by a cluster expansion and Monte Carlo: K4TaNbVSbO12

DFT here is VASP in r²SCAN+rVV10.

## The cells

The lattice of K4TaNbVSbO12 (S14, framework F1), in its primitive cell (Å, degrees and fractional coordinates), with the shared sites' fillings V 0.25, Nb 0.25, Sb 0.25, Ta 0.25
Pm-3m; a 3.949, b 3.949, c 3.949, α 90.0, β 90.0, γ 90.0
K 0.000 0.000 0.000
V/Nb/Sb/Ta 0.500 0.500 0.500
O 0.500 0.000 0.500
O 0.500 0.500 0.000
O 0.000 0.500 0.500

The last line of VASP's OSZICAR on the fine mesh, in eV for the primitive cell
S10, 60 atoms: 1 F= -.81132630E+03 E0= -.81132630E+03  d E =-.451315E-49
S14, 60 atoms: 1 F= -.81132403E+03 E0= -.81132403E+03  d E =-.496288E-49
S39, 60 atoms: 1 F= -.81131985E+03 E0= -.81131985E+03  d E =-.681175E-38
S1, 40 atoms: 1 F= -.54084303E+03 E0= -.54084303E+03  d E =-.318962E-37
O5, 40 atoms: 1 F= -.54080743E+03 E0= -.54080743E+03  d E =-.535066E-22
O6, 20 atoms: 1 F= -.27027848E+03 E0= -.27027848E+03  d E =-.955337E-12
O7, 20 atoms: 1 F= -.27025342E+03 E0= -.27025342E+03  d E =-.193153E-14
O8, 20 atoms: 1 F= -.27025145E+03 E0= -.27025145E+03  d E =-.117849E-57
O9, 40 atoms: 1 F= -.54046840E+03 E0= -.54046840E+03  d E =-.489686E-17
O10, 40 atoms: 1 F= -.54044395E+03 E0= -.54044395E+03  d E =-.128208E-68
O11, 20 atoms: 1 F= -.27020728E+03 E0= -.27020728E+03  d E =-.104681E-17
O12, 20 atoms: 1 F= -.27019695E+03 E0= -.27019695E+03  d E =-.123391E-65
O13, 20 atoms: 1 F= -.27019066E+03 E0= -.27019066E+03  d E =-.822122E-13
O14, 20 atoms: 1 F= -.27018610E+03 E0= -.27018610E+03  d E =-.272713E-17
O15, 20 atoms: 1 F= -.27014252E+03 E0= -.27014252E+03  d E =-.136900E-68
O16, 20 atoms: 1 F= -.27013447E+03 E0= -.27013447E+03  d E =-.303294E-59
O17, 20 atoms: 1 F= -.27013334E+03 E0= -.27013334E+03  d E =-.369639E-45
O18, 20 atoms: 1 F= -.27007453E+03 E0= -.27007453E+03  d E =-.342326E-19
O19, 20 atoms: 1 F= -.27002108E+03 E0= -.27002108E+03  d E =-.425909E-61
O20, 20 atoms: 1 F= -.27001705E+03 E0= -.27001705E+03  d E =-.209310E-14
O21, 20 atoms: 1 F= -.26999472E+03 E0= -.26999472E+03  d E =-.592165E-14
F1-SQS, 40 atoms: 1 F= -.53992433E+03 E0= -.53992433E+03  d E =-.199191E-11
O23, 20 atoms: 1 F= -.26995771E+03 E0= -.26995771E+03  d E =-.949878E-19
O24, 20 atoms: 1 F= -.26990772E+03 E0= -.26990772E+03  d E =-.188957E-25
O25, 20 atoms: 1 F= -.26989240E+03 E0= -.26989240E+03  d E =-.154453E-69
O26, 20 atoms: 1 F= -.26983859E+03 E0= -.26983859E+03  d E =-.736943E-14
O27, 20 atoms: 1 F= -.26971076E+03 E0= -.26971076E+03  d E =-.343808E-59
O28, 20 atoms: 1 F= -.26970898E+03 E0= -.26970898E+03  d E =-.774042E-29

Orderings in DFT, in meV per atom from the lowest. Those without an earlier name are named O with their rank
| Ordering | Atoms | Space group | Volume (Å³/atom) | Gap in r²SCAN+rVV10 (eV) | DFT | Predicted with it left out |
| --- | --- | --- | --- | --- | --- | --- |
| S10 | 60 | P1 | 12.35 | 2.556 | 0.00 | 0.08 |
| S14 | 60 | Cm | 12.35 | 2.568 | 0.04 | 0.05 |
| S39 | 60 | Cm | 12.35 | 2.588 | 0.11 | 1.41 |
| S1 | 40 | Pm | 12.39 | 2.505 | 1.03 | 0.31 |
| O5 | 40 | P1 | 12.36 | 2.424 | 1.92 | −1.71 |
| O6 | 20 | P1 | 12.41 | 2.589 | 8.18 | 5.56 |
| O7 | 20 | Pm | 12.41 | 2.483 | 9.43 | 8.81 |
| O8 | 20 | Cm | 12.41 | 1.763 | 9.53 | 8.97 |
| O9 | 40 | Cc | 12.33 | 2.334 | 10.40 | 9.00 |
| O10 | 40 | P1 | 12.40 | 2.424 | 11.01 | 12.27 |
| O11 | 20 | P1 | 12.37 | 2.171 | 11.74 | 13.38 |
| O12 | 20 | Cm | 12.42 | 1.566 | 12.26 | 14.08 |
| O13 | 20 | P1 | 12.42 | 1.598 | 12.57 | 13.74 |
| O14 | 20 | Pm | 12.40 | 2.328 | 12.80 | 13.63 |
| O15 | 20 | P1 | 12.32 | 2.036 | 14.98 | 15.37 |
| O16 | 20 | Cm | 12.34 | 2.303 | 15.38 | 15.36 |
| O17 | 20 | P1 | 12.36 | 2.134 | 15.44 | 18.22 |
| O18 | 20 | Pm | 12.40 | 2.023 | 18.38 | 16.13 |
| O19 | 20 | P1 | 12.30 | 1.795 | 21.05 | 19.79 |
| O20 | 20 | Pmm2 | 12.36 | 2.247 | 21.25 | 21.91 |
| O21 | 20 | Cm | 12.38 | 2.277 | 22.37 | 23.01 |
| F1-SQS | 40 | P1 | 12.39 | 2.165 | 24.00 | 22.20 |
| O23 | 20 | Cm | 12.32 | 2.192 | 24.22 | 23.17 |
| O24 | 20 | Cm | 12.32 | 1.792 | 26.72 | 26.19 |
| O25 | 20 | P1 | 12.34 | 2.146 | 27.49 | 28.12 |
| O26 | 20 | Pmm2 | 12.33 | 2.155 | 30.18 | 31.87 |
| O27 | 20 | P1 | 12.29 | 1.822 | 36.57 | 34.59 |
| O28 | 20 | P4mm | 12.31 | 1.574 | 36.66 | 36.99 |

## The lowest new orderings as DFT relaxed them

O5: a 5.652, b 5.619, c 16.071, α 100.1, β 100.1, γ 89.9
K 0.502 0.501 0.998
Ta 0.559 0.062 0.125
O 0.821 0.316 0.125
O 0.321 0.317 0.125
O 0.506 0.002 0.998
K 0.002 0.001 0.998
Nb 0.058 0.562 0.125
O 0.321 0.816 0.125
O 0.821 0.817 0.125
O 0.004 0.502 0.998
K 0.629 0.628 0.253
Nb 0.693 0.193 0.380
O 0.944 0.444 0.380
O 0.444 0.441 0.380
O 0.634 0.130 0.253
K 0.129 0.128 0.253
Sb 0.194 0.693 0.381
O 0.445 0.943 0.380
O 0.944 0.942 0.380
O 0.132 0.629 0.253
K 0.745 0.755 0.506
V 0.759 0.315 0.626
O 0.076 0.582 0.625
O 0.576 0.549 0.626
O 0.766 0.257 0.509
K 0.245 0.255 0.506
V 0.259 0.815 0.625
O 0.576 0.082 0.626
O 0.075 0.048 0.625
O 0.271 0.756 0.508
K 0.865 0.875 0.745
Sb 0.939 0.437 0.870
O 0.190 0.689 0.871
O 0.689 0.687 0.870
O 0.889 0.374 0.743
K 0.365 0.375 0.745
Ta 0.438 0.937 0.870
O 0.689 0.188 0.870
O 0.190 0.187 0.871
O 0.382 0.874 0.742
Energy 1.92 meV per atom.

O6: a 3.977, b 7.919, c 7.881, α 90.1, β 90.2, γ 89.8
K 0.993 0.500 0.499
Nb 0.497 0.232 0.249
O 0.005 0.256 0.249
O 0.502 0.253 0.498
O 0.506 0.518 0.247
K 0.998 0.501 0.006
Sb 0.502 0.251 0.749
O 0.002 0.251 0.749
O 0.503 0.254 0.999
O 0.502 0.502 0.746
K 0.998 0.994 0.499
V 0.449 0.732 0.265
O 0.033 0.752 0.249
O 0.507 0.753 0.484
O 0.509 0.000 0.247
K 0.000 0.995 0.004
Ta 0.501 0.751 0.764
O 0.004 0.751 0.743
O 0.509 0.753 0.001
O 0.502 0.001 0.746
Energy 8.18 meV per atom.

O7: a 5.615, b 5.590, c 7.907, α 90.0, β 89.9, γ 90.0
K 0.004 1.000 0.998
Sb 0.498 1.000 0.247
O 0.491 1.000 0.996
O 0.247 0.251 0.245
O 0.247 0.748 0.245
K 0.005 1.000 0.505
Nb 0.534 1.000 0.748
O 0.491 1.000 0.498
O 0.231 0.263 0.748
O 0.231 0.736 0.748
K 0.509 0.500 0.998
Ta 0.999 0.500 0.266
O 0.996 0.500 0.984
O 0.749 0.750 0.245
O 0.749 0.249 0.245
K 0.503 0.500 0.505
V 0.037 0.500 0.768
O 0.995 0.500 0.500
O 0.745 0.748 0.748
O 0.745 0.251 0.748
Energy 9.43 meV per atom.

O8: a 4.000, b 4.000, c 15.516, α 90.0, β 90.0, γ 89.6
K 0.011 0.011 0.995
Ta 0.505 0.505 0.120
O 0.494 0.993 0.120
O 0.487 0.487 0.993
O 0.993 0.494 0.120
K 0.997 0.997 0.249
Sb 0.494 0.494 0.375
O 0.495 0.994 0.375
O 0.493 0.493 0.248
O 0.994 0.495 0.375
K 1.000 1.000 0.502
Nb 0.518 0.518 0.630
O 0.489 0.989 0.630
O 0.492 0.492 0.502
O 0.989 0.489 0.630
K 0.014 0.014 0.756
V 0.557 0.557 0.875
O 0.506 0.971 0.875
O 0.486 0.486 0.758
O 0.971 0.506 0.875
Energy 9.53 meV per atom.

O9: a 7.934, b 7.968, c 8.753, α 89.9, β 117.0, γ 90.2
K 0.998 0.998 0.003
Ta 0.359 0.249 0.249
O 0.382 0.997 0.250
O 0.255 0.247 0.997
O 0.126 0.245 0.249
K 0.998 0.499 0.004
Ta 0.360 0.749 0.251
O 0.382 0.497 0.250
O 0.255 0.747 0.999
O 0.126 0.745 0.250
K 0.501 0.000 0.002
V 0.857 0.276 0.250
O 0.874 0.982 0.249
O 0.760 0.244 0.012
O 0.641 0.247 0.249
K 0.749 0.002 0.498
Sb 0.124 0.247 0.744
O 0.124 0.996 0.745
O 0.999 0.242 0.489
O 0.878 0.247 0.751
K 0.501 0.502 0.002
V 0.857 0.775 0.250
O 0.874 0.482 0.250
O 0.760 0.742 0.010
O 0.641 0.747 0.250
K 0.749 0.500 0.498
Nb 0.124 0.747 0.744
O 0.124 0.497 0.744
O 0.997 0.744 0.487
O 0.879 0.747 0.751
K 0.245 0.999 0.496
Nb 0.629 0.247 0.756
O 0.630 0.997 0.756
O 0.506 0.247 0.501
O 0.377 0.247 0.749
K 0.244 0.498 0.496
Sb 0.630 0.747 0.756
O 0.629 0.496 0.755
O 0.508 0.747 0.503
O 0.377 0.747 0.749
Energy 10.40 meV per atom.

O10: a 5.604, b 9.699, c 9.698, α 109.7, β 90.1, γ 89.9
K 0.999 0.996 0.002
Sb 0.004 0.375 0.123
O 0.255 0.251 0.996
O 0.754 0.251 0.997
O 0.012 0.249 0.247
K 0.498 0.001 0.498
V 0.465 0.367 0.634
O 0.757 0.251 0.498
O 0.272 0.258 0.505
O 0.505 0.260 0.740
K 0.993 0.250 0.748
Ta 0.973 0.625 0.873
O 0.266 0.496 0.743
O 0.755 0.500 0.746
O 0.010 0.501 0.997
K 0.499 0.499 0.997
V 0.469 0.862 0.132
O 0.755 0.752 0.999
O 0.270 0.754 0.003
O 0.505 0.755 0.241
K 0.498 0.246 0.252
Ta 0.503 0.615 0.382
O 0.754 0.501 0.247
O 0.255 0.502 0.247
O 0.506 0.499 0.499
K 0.998 0.496 0.501
Sb 0.004 0.875 0.622
O 0.255 0.751 0.496
O 0.753 0.751 0.496
O 0.011 0.750 0.748
K 0.499 0.746 0.751
Nb 0.503 0.114 0.883
O 0.754 0.001 0.746
O 0.255 0.002 0.747
O 0.506 0.999 0.998
K 0.994 0.750 0.248
Nb 0.970 0.125 0.373
O 0.275 0.992 0.240
O 0.758 0.999 0.246
O 0.012 0.001 0.496
Energy 11.01 meV per atom.

O11: a 3.992, b 7.951, c 8.749, α 117.0, β 90.1, γ 89.7
K 0.008 0.251 0.498
Nb 0.509 0.394 0.250
O 0.997 0.370 0.251
O 0.500 0.108 0.250
O 0.497 0.497 0.501
K 0.003 0.753 0.497
V 0.556 0.896 0.250
O 0.969 0.876 0.249
O 0.496 0.624 0.250
O 0.489 0.990 0.489
K 0.008 0.004 0.003
Sb 0.498 0.121 0.744
O 0.998 0.122 0.745
O 0.499 0.873 0.749
O 0.497 0.244 0.997
K 0.004 0.505 0.003
Ta 0.504 0.628 0.756
O 0.998 0.628 0.756
O 0.499 0.374 0.750
O 0.492 0.752 0.012
Energy 11.74 meV per atom.

O12: a 3.999, b 3.999, c 15.529, α 90.0, β 90.0, γ 89.6
K 0.003 0.003 0.003
Sb 0.505 0.505 0.130
O 0.006 0.503 0.130
O 0.503 0.006 0.130
O 0.506 0.506 0.003
K 0.992 0.992 0.254
V 0.444 0.444 0.374
O 0.030 0.495 0.375
O 0.495 0.030 0.375
O 0.516 0.516 0.257
K 0.986 0.986 0.494
Nb 0.481 0.481 0.620
O 0.010 0.510 0.620
O 0.510 0.010 0.620
O 0.513 0.513 0.492
K 0.997 0.997 0.748
Ta 0.498 0.498 0.875
O 0.006 0.507 0.875
O 0.507 0.006 0.875
O 0.507 0.507 0.748
Energy 12.26 meV per atom.

O13: a 4.001, b 3.997, c 15.532, α 90.0, β 90.0, γ 90.3
K 0.000 0.006 0.004
Sb 0.495 0.502 0.131
O 0.497 0.003 0.130
O 0.493 0.501 0.004
O 0.994 0.501 0.130
K 0.008 0.989 0.255
V 0.557 0.441 0.375
O 0.506 0.027 0.375
O 0.484 0.513 0.258
O 0.970 0.492 0.375
K 0.013 0.986 0.494
Ta 0.509 0.492 0.620
O 0.496 0.003 0.620
O 0.488 0.509 0.492
O 0.994 0.502 0.620
K 0.005 0.003 0.748
Nb 0.518 0.521 0.876
O 0.489 0.995 0.875
O 0.493 0.501 0.748
O 0.989 0.494 0.875
Energy 12.57 meV per atom.

O14: a 5.592, b 5.575, c 7.952, α 90.0, β 89.9, γ 90.0
K 0.498 0.000 0.501
Nb 0.501 0.500 0.229
O 0.752 0.250 0.254
O 0.253 0.251 0.254
O 0.503 0.500 0.518
K 0.992 0.500 0.501
Sb 0.003 0.000 0.252
O 0.253 0.749 0.254
O 0.752 0.750 0.254
O 0.009 0.000 0.504
K 0.498 0.000 0.994
V 0.468 0.500 0.729
O 0.755 0.253 0.752
O 0.269 0.262 0.752
O 0.505 0.500 0.001
K 0.998 0.500 0.993
Ta 0.973 0.000 0.751
O 0.269 0.738 0.752
O 0.755 0.747 0.752
O 0.010 0.000 0.001
Energy 12.80 meV per atom.

O15: a 4.004, b 5.549, c 11.095, α 90.1, β 90.0, γ 90.2
K 0.000 0.502 0.750
Ta 0.502 0.489 0.496
O 0.997 0.504 0.494
O 0.498 0.251 0.624
O 0.498 0.750 0.622
K 0.005 0.997 0.497
V 0.558 0.981 0.251
O 0.968 0.001 0.250
O 0.497 0.765 0.370
O 0.494 0.250 0.370
K 0.011 0.492 0.249
Nb 0.516 0.488 0.004
O 0.993 0.508 0.006
O 0.494 0.255 0.128
O 0.494 0.772 0.132
K 0.007 0.997 0.003
Sb 0.498 0.995 0.749
O 0.998 0.006 0.749
O 0.496 0.753 0.877
O 0.497 0.253 0.875
Energy 14.98 meV per atom.

O16: a 5.642, b 5.610, c 8.756, α 108.7, β 71.2, γ 90.0
K 0.496 0.498 0.997
Sb 0.376 0.127 0.254
O 0.628 0.378 0.252
O 0.129 0.374 0.249
O 0.514 0.001 0.001
K 0.998 0.999 0.997
Ta 0.880 0.623 0.245
O 0.129 0.875 0.249
O 0.628 0.875 0.252
O 0.010 0.495 0.990
K 0.244 0.752 0.503
V 0.086 0.375 0.750
O 0.379 0.625 0.751
O 0.894 0.610 0.751
O 0.252 0.254 0.509
K 0.743 0.252 0.503
Nb 0.588 0.875 0.750
O 0.894 0.140 0.751
O 0.379 0.125 0.751
O 0.763 0.751 0.501
Energy 15.38 meV per atom.

O17: a 4.004, b 7.922, c 8.743, α 116.9, β 89.9, γ 90.2
K 0.005 0.248 0.504
Sb 0.497 0.374 0.244
O 0.997 0.374 0.246
O 0.497 0.128 0.251
O 0.498 0.505 0.497
K 0.009 0.750 0.502
Nb 0.522 0.879 0.256
O 0.992 0.879 0.256
O 0.497 0.627 0.249
O 0.491 0.009 0.512
K 0.009 0.998 0.998
V 0.556 0.107 0.750
O 0.967 0.123 0.749
O 0.500 0.890 0.750
O 0.489 0.249 0.989
K 0.004 0.494 0.996
Ta 0.503 0.609 0.749
O 0.998 0.631 0.751
O 0.496 0.376 0.750
O 0.496 0.756 0.001
Energy 15.44 meV per atom.

O18: a 3.999, b 7.818, c 7.933, α 90.0, β 90.3, γ 90.0
K 0.009 0.247 0.501
Nb 0.516 0.000 0.230
O 0.992 0.000 0.254
O 0.498 0.000 0.517
O 0.490 0.249 0.256
K 0.005 0.247 0.992
V 0.555 0.000 0.731
O 0.967 0.000 0.749
O 0.494 0.000 0.999
O 0.492 0.242 0.754
K 0.009 0.753 0.501
Ta 0.511 0.500 0.251
O 0.996 0.500 0.250
O 0.500 0.500 0.502
O 0.490 0.751 0.256
K 0.005 0.753 0.992
Sb 0.500 0.500 0.751
O 0.999 0.500 0.751
O 0.499 0.500 0.001
O 0.492 0.758 0.754
Energy 18.38 meV per atom.

O19: a 4.018, b 5.533, c 11.067, α 89.9, β 90.0, γ 89.9
K 0.004 0.000 0.996
Sb 0.495 0.504 0.994
O 0.994 0.499 0.995
O 0.494 0.253 0.122
O 0.490 0.241 0.870
K 0.006 0.001 0.503
Ta 0.503 0.507 0.506
O 0.993 0.494 0.505
O 0.492 0.233 0.632
O 0.494 0.247 0.377
K 0.004 0.502 0.250
Nb 0.523 0.005 0.249
O 0.991 0.999 0.251
O 0.494 0.746 0.376
O 0.494 0.750 0.122
K 0.006 0.505 0.750
V 0.556 0.009 0.751
O 0.964 0.002 0.749
O 0.489 0.758 0.868
O 0.493 0.753 0.630
Energy 21.05 meV per atom.

O20: a 5.640, b 5.608, c 7.818, α 90.0, β 90.0, γ 90.0
K 0.994 0.000 0.247
Ta 0.502 0.000 0.500
O 0.515 0.000 0.249
O 0.752 0.749 0.500
O 0.752 0.252 0.500
K 0.994 0.000 0.753
Nb 0.462 0.000 0.000
O 0.515 0.000 0.751
O 0.768 0.736 0.000
O 0.768 0.265 0.000
K 0.493 0.500 0.246
Sb 0.001 0.500 0.500
O 0.006 0.500 0.242
O 0.252 0.249 0.500
O 0.252 0.751 0.500
K 0.493 0.500 0.754
V 0.960 0.500 0.000
O 0.006 0.500 0.758
O 0.254 0.251 0.000
O 0.254 0.750 0.000
Energy 21.25 meV per atom.

## Every temperature

Canonical Monte Carlo (mchammer), cooling 16 boxes of 12×12×12 cells with 1728 shared sites, for about 51 kept sweeps at each temperature. Energies are from the lowest ordering in DFT, and ± is the standard error over the boxes. Vibrations are left out. The random limit has 23.44 meV per atom (± 0.77 over refits, in its height over the lowest ordering's fitted energy), and an entropy of 0.2773 k per atom, from which the rest is integrated. Its error grows on cooling, and can take it below zero
| T (K) | Energy (meV/atom) | Heat capacity (k per shared site) | Entropy (k/atom) | Free energy (meV/atom) |
| --- | --- | --- | --- | --- |
| 40000 | 22.74 ± 0.02 | 0.001 ± 0.000 | 0.2772 | −932.60 |
| 16000 | 21.77 ± 0.03 | 0.005 ± 0.000 | 0.2767 | −359.69 |
| 9000 | 20.49 ± 0.03 | 0.019 ± 0.002 | 0.2754 | −193.08 |
| 6000 | 19.05 ± 0.02 | 0.045 ± 0.002 | 0.2731 | −122.13 |
| 4000 | 16.42 ± 0.04 | 0.106 ± 0.007 | 0.2667 | −75.51 |
| 3000 | 12.20 ± 0.11 | 0.384 ± 0.052 | 0.2524 | −53.05 |
| 2400 | 6.32 ± 0.09 | 0.347 ± 0.039 | 0.2268 | −40.59 |
| 2000 | 2.75 ± 0.08 | 0.357 ± 0.047 | 0.2079 | −33.07 |
| 1700 | 0.69 ± 0.07 | 0.247 ± 0.018 | 0.1948 | −27.85 |
| 1450 | −0.96 ± 0.05 | 0.221 ± 0.039 | 0.1826 | −23.78 |
| 1200 | −2.15 ± 0.04 | 0.238 ± 0.023 | 0.1721 | −19.94 |
| 1050 | −2.95 ± 0.04 | 0.210 ± 0.012 | 0.1638 | −17.77 |
| 900 | −3.72 ± 0.03 | 0.270 ± 0.014 | 0.1546 | −15.71 |
| 780 | −4.38 ± 0.03 | 0.267 ± 0.024 | 0.1454 | −14.15 |
| 742 | −4.64 ± 0.02 | 0.331 ± 0.019 | 0.1415 | −13.68 |
| 712 | −4.90 ± 0.04 | 0.397 ± 0.032 | 0.1374 | −13.32 |
| 680 | −5.12 ± 0.03 | 0.401 ± 0.035 | 0.1336 | −12.95 |
| 653 | −5.34 ± 0.03 | 0.438 ± 0.043 | 0.1298 | −12.64 |
| 623 | −5.66 ± 0.02 | 0.479 ± 0.048 | 0.1239 | −12.32 |
| 600 | −5.90 ± 0.02 | 0.449 ± 0.043 | 0.1194 | −12.07 |
| 564 | −6.22 ± 0.02 | 0.426 ± 0.034 | 0.1130 | −11.71 |
| 534 | −6.54 ± 0.01 | 0.397 ± 0.039 | 0.1063 | −11.43 |
| 520 | −6.61 ± 0.02 | 0.411 ± 0.039 | 0.1046 | −11.30 |
| 505 | −6.76 ± 0.02 | 0.420 ± 0.040 | 0.1013 | −11.17 |
| 475 | −6.98 ± 0.03 | 0.390 ± 0.033 | 0.0961 | −10.91 |
| 450 | −7.21 ± 0.03 | 0.305 ± 0.031 | 0.0904 | −10.71 |
| 390 | −7.56 ± 0.03 | 0.210 ± 0.024 | 0.0806 | −10.27 |
| 340 | −7.84 ± 0.02 | 0.206 ± 0.031 | 0.0717 | −9.94 |
| 300 | −8.02 ± 0.02 | 0.117 ± 0.016 | 0.0650 | −9.70 |
| 260 | −8.20 ± 0.01 | 0.243 ± 0.060 | 0.0575 | −9.49 |
| 225 | −8.35 ± 0.01 | 0.082 ± 0.010 | 0.0507 | −9.33 |
| 195 | −8.45 ± 0.01 | 0.087 ± 0.012 | 0.0446 | −9.20 |
| 170 | −8.53 ± 0.01 | 0.076 ± 0.008 | 0.0400 | −9.11 |
| 145 | −8.59 ± 0.01 | 0.103 ± 0.016 | 0.0352 | −9.03 |
| 125 | −8.65 ± 0.01 | 0.066 ± 0.009 | 0.0305 | −8.97 |
| 105 | −8.69 ± 0.01 | 0.048 ± 0.009 | 0.0257 | −8.93 |
| 90 | −8.72 ± 0.01 | 0.047 ± 0.007 | 0.0227 | −8.89 |
| 75 | −8.75 ± 0.01 | 0.034 ± 0.006 | 0.0186 | −8.87 |
| 62 | −8.77 ± 0.01 | 0.036 ± 0.007 | 0.0146 | −8.85 |
| 50 | −8.79 ± 0.01 | 0.031 ± 0.007 | 0.0108 | −8.83 |
| 40 | −8.80 ± 0.01 | 0.040 ± 0.010 | 0.0077 | −8.83 |

Order of V/Nb/Sb/Ta in those boxes. α is the Warren–Cowley parameter of a shell, with its number of neighbours: negative where unlike neighbours are commoner than by chance. The strongest wave's share of the occupations' variance, and the correlation beyond a quarter of the box along each axis (a root mean square), are near 0 without long-range order
| T (K) | α at 3.95 Å (6) | α at 5.59 Å (12) | α at 6.84 Å (8) | α at 7.90 Å (6) | α at 8.83 Å (24) | Strongest wave | Far along a | Far along b | Far along c |
| --- | --- | --- | --- | --- | --- | --- | --- | --- | --- |
| 40000 | 0.002 | −0.001 | 0.001 | 0.000 | −0.001 | 0.004 | 0.01 | 0.02 | 0.02 |
| 16000 | 0.007 | 0.000 | 0.000 | 0.002 | 0.000 | 0.005 | 0.02 | 0.01 | 0.01 |
| 9000 | 0.013 | 0.002 | 0.000 | 0.005 | 0.001 | 0.005 | 0.02 | 0.01 | 0.02 |
| 6000 | 0.019 | 0.006 | 0.002 | 0.011 | 0.002 | 0.005 | 0.01 | 0.01 | 0.01 |
| 4000 | 0.035 | 0.018 | 0.010 | 0.021 | 0.009 | 0.006 | 0.02 | 0.01 | 0.02 |
| 3000 | 0.071 | 0.058 | 0.046 | 0.055 | 0.039 | 0.021 | 0.03 | 0.03 | 0.02 |
| 2400 | 0.120 | 0.124 | 0.112 | 0.112 | 0.094 | 0.061 | 0.06 | 0.07 | 0.06 |
| 2000 | 0.147 | 0.167 | 0.149 | 0.151 | 0.128 | 0.091 | 0.08 | 0.10 | 0.09 |
| 1700 | 0.164 | 0.192 | 0.172 | 0.171 | 0.146 | 0.104 | 0.10 | 0.11 | 0.12 |
| 1450 | 0.169 | 0.210 | 0.184 | 0.188 | 0.157 | 0.110 | 0.11 | 0.13 | 0.13 |
| 1200 | 0.172 | 0.228 | 0.189 | 0.205 | 0.163 | 0.117 | 0.12 | 0.14 | 0.14 |
| 1050 | 0.172 | 0.242 | 0.191 | 0.217 | 0.165 | 0.123 | 0.13 | 0.15 | 0.14 |
| 900 | 0.168 | 0.256 | 0.187 | 0.231 | 0.164 | 0.126 | 0.13 | 0.16 | 0.15 |
| 780 | 0.168 | 0.277 | 0.183 | 0.251 | 0.161 | 0.132 | 0.14 | 0.16 | 0.15 |
| 742 | 0.167 | 0.285 | 0.180 | 0.259 | 0.158 | 0.136 | 0.14 | 0.17 | 0.16 |
| 712 | 0.167 | 0.296 | 0.172 | 0.273 | 0.151 | 0.140 | 0.14 | 0.18 | 0.17 |
| 680 | 0.164 | 0.304 | 0.167 | 0.284 | 0.146 | 0.143 | 0.14 | 0.18 | 0.17 |
| 653 | 0.163 | 0.315 | 0.163 | 0.296 | 0.139 | 0.146 | 0.15 | 0.19 | 0.18 |
| 623 | 0.160 | 0.334 | 0.147 | 0.320 | 0.121 | 0.148 | 0.15 | 0.19 | 0.19 |
| 600 | 0.156 | 0.348 | 0.135 | 0.339 | 0.108 | 0.153 | 0.16 | 0.20 | 0.19 |
| 564 | 0.158 | 0.366 | 0.126 | 0.360 | 0.098 | 0.156 | 0.17 | 0.21 | 0.20 |
| 534 | 0.160 | 0.385 | 0.117 | 0.386 | 0.088 | 0.163 | 0.18 | 0.23 | 0.22 |
| 520 | 0.161 | 0.388 | 0.117 | 0.390 | 0.088 | 0.165 | 0.18 | 0.23 | 0.22 |
| 505 | 0.163 | 0.398 | 0.115 | 0.401 | 0.085 | 0.170 | 0.19 | 0.24 | 0.23 |
| 475 | 0.164 | 0.405 | 0.115 | 0.415 | 0.084 | 0.174 | 0.20 | 0.25 | 0.23 |
| 450 | 0.166 | 0.420 | 0.111 | 0.437 | 0.078 | 0.181 | 0.21 | 0.26 | 0.25 |
| 390 | 0.170 | 0.433 | 0.113 | 0.465 | 0.078 | 0.191 | 0.23 | 0.27 | 0.27 |
| 340 | 0.172 | 0.442 | 0.116 | 0.490 | 0.076 | 0.197 | 0.24 | 0.29 | 0.28 |
| 300 | 0.172 | 0.442 | 0.118 | 0.506 | 0.076 | 0.199 | 0.24 | 0.30 | 0.29 |
| 260 | 0.172 | 0.444 | 0.119 | 0.522 | 0.074 | 0.202 | 0.25 | 0.31 | 0.30 |
| 225 | 0.170 | 0.445 | 0.122 | 0.538 | 0.072 | 0.204 | 0.26 | 0.32 | 0.31 |
| 195 | 0.169 | 0.443 | 0.126 | 0.549 | 0.071 | 0.206 | 0.27 | 0.32 | 0.31 |
| 170 | 0.169 | 0.442 | 0.128 | 0.558 | 0.070 | 0.207 | 0.27 | 0.33 | 0.32 |
| 145 | 0.169 | 0.441 | 0.127 | 0.563 | 0.071 | 0.207 | 0.27 | 0.34 | 0.32 |
| 125 | 0.169 | 0.439 | 0.129 | 0.571 | 0.070 | 0.208 | 0.28 | 0.34 | 0.33 |
| 105 | 0.169 | 0.439 | 0.130 | 0.578 | 0.070 | 0.209 | 0.28 | 0.35 | 0.33 |
| 90 | 0.169 | 0.438 | 0.131 | 0.582 | 0.069 | 0.209 | 0.28 | 0.35 | 0.33 |
| 75 | 0.170 | 0.437 | 0.133 | 0.588 | 0.069 | 0.209 | 0.29 | 0.35 | 0.34 |
| 62 | 0.169 | 0.434 | 0.133 | 0.591 | 0.068 | 0.208 | 0.29 | 0.35 | 0.34 |
| 50 | 0.169 | 0.432 | 0.134 | 0.596 | 0.068 | 0.208 | 0.29 | 0.35 | 0.34 |
| 40 | 0.169 | 0.432 | 0.135 | 0.597 | 0.068 | 0.208 | 0.29 | 0.36 | 0.34 |

The three sizes side by side, as 6×6×6 / 8×8×8 / 12×12×12 cells, with about 2074 / 326 / 51 kept sweeps at each temperature. A larger box whose energy stays above a smaller one's may have fallen out of equilibrium, and its entropy is then too high
| T (K) | Energy (meV/atom) | Heat capacity (k per shared site) | Strongest wave of V/Nb/Sb/Ta |
| --- | --- | --- | --- |
| 40000 | 22.85 / 22.78 / 22.74 | 0.00 / 0.00 / 0.00 | 0.03 / 0.01 / 0.00 |
| 16000 | 21.87 / 21.83 / 21.77 | 0.01 / 0.01 / 0.01 | 0.03 / 0.01 / 0.00 |
| 9000 | 20.65 / 20.60 / 20.49 | 0.02 / 0.02 / 0.02 | 0.03 / 0.01 / 0.00 |
| 6000 | 19.23 / 19.08 / 19.05 | 0.04 / 0.05 / 0.05 | 0.03 / 0.01 / 0.00 |
| 4000 | 16.99 / 16.70 / 16.42 | 0.11 / 0.11 / 0.11 | 0.03 / 0.02 / 0.01 |
| 3000 | 14.51 / 13.42 / 12.20 | 0.21 / 0.28 / 0.38 | 0.04 / 0.03 / 0.02 |
| 2400 | 11.63 / 9.38 / 6.32 | 0.33 / 0.47 / 0.35 | 0.05 / 0.05 / 0.06 |
| 2000 | 8.89 / 6.04 / 2.75 | 0.43 / 0.45 / 0.36 | 0.08 / 0.08 / 0.09 |
| 1700 | 6.55 / 3.59 / 0.69 | 0.45 / 0.42 / 0.25 | 0.10 / 0.11 / 0.10 |
| 1450 | 4.00 / 1.75 / −0.96 | 0.49 / 0.36 / 0.22 | 0.15 / 0.13 / 0.11 |
| 1200 | 2.15 / 0.21 / −2.15 | 0.35 / 0.31 / 0.24 | 0.18 / 0.13 / 0.12 |
| 1050 | 1.28 / −0.68 / −2.95 | 0.29 / 0.33 / 0.21 | 0.19 / 0.13 / 0.12 |
| 900 | 0.57 / −1.43 / −3.72 | 0.30 / 0.29 / 0.27 | 0.18 / 0.14 / 0.13 |
| 780 | −0.14 / −2.15 / −4.38 | 0.35 / 0.36 / 0.27 | 0.18 / 0.14 / 0.13 |
| 742 | −0.37 / −2.38 / −4.64 | 0.37 / 0.40 / 0.33 | 0.18 / 0.14 / 0.14 |
| 712 | −0.58 / −2.59 / −4.90 | 0.44 / 0.36 / 0.40 | 0.19 / 0.14 / 0.14 |
| 680 | −0.84 / −2.88 / −5.12 | 0.52 / 0.46 / 0.40 | 0.19 / 0.15 / 0.14 |
| 653 | −1.11 / −3.04 / −5.34 | 0.64 / 0.53 / 0.44 | 0.19 / 0.15 / 0.15 |
| 623 | −1.55 / −3.32 / −5.66 | 0.90 / 0.50 / 0.48 | 0.19 / 0.15 / 0.15 |
| 600 | −2.23 / −3.58 / −5.90 | 0.90 / 0.53 / 0.45 | 0.19 / 0.16 / 0.15 |
| 564 | −2.52 / −3.96 / −6.22 | 0.75 / 0.54 / 0.43 | 0.19 / 0.16 / 0.16 |
| 534 | −2.87 / −4.24 / −6.54 | 0.51 / 0.51 / 0.40 | 0.19 / 0.17 / 0.16 |
| 520 | −3.04 / −4.35 / −6.61 | 0.37 / 0.57 / 0.41 | 0.19 / 0.17 / 0.16 |
| 505 | −3.12 / −4.55 / −6.76 | 0.43 / 0.52 / 0.42 | 0.20 / 0.18 / 0.17 |
| 475 | −3.34 / −4.83 / −6.98 | 0.39 / 0.49 / 0.39 | 0.20 / 0.18 / 0.17 |
| 450 | −3.49 / −5.00 / −7.21 | 0.37 / 0.46 / 0.31 | 0.20 / 0.18 / 0.18 |
| 390 | −3.91 / −5.45 / −7.56 | 0.35 / 0.35 / 0.21 | 0.21 / 0.19 / 0.19 |
| 340 | −4.25 / −5.85 / −7.84 | 0.37 / 0.27 / 0.21 | 0.22 / 0.20 / 0.20 |
| 300 | −4.48 / −6.08 / −8.02 | 0.25 / 0.23 / 0.12 | 0.23 / 0.20 / 0.20 |
| 260 | −4.65 / −6.23 / −8.20 | 0.16 / 0.17 / 0.24 | 0.23 / 0.20 / 0.20 |
| 225 | −4.72 / −6.34 / −8.35 | 0.12 / 0.12 / 0.08 | 0.24 / 0.20 / 0.20 |
| 195 | −4.79 / −6.46 / −8.45 | 0.11 / 0.12 / 0.09 | 0.24 / 0.21 / 0.21 |
| 170 | −4.83 / −6.52 / −8.53 | 0.12 / 0.12 / 0.08 | 0.24 / 0.21 / 0.21 |
| 145 | −4.89 / −6.57 / −8.59 | 0.12 / 0.09 / 0.10 | 0.24 / 0.21 / 0.21 |
| 125 | −4.93 / −6.61 / −8.65 | 0.13 / 0.09 / 0.07 | 0.24 / 0.21 / 0.21 |
| 105 | −4.98 / −6.65 / −8.69 | 0.11 / 0.09 / 0.05 | 0.24 / 0.21 / 0.21 |
| 90 | −5.00 / −6.68 / −8.72 | 0.07 / 0.07 / 0.05 | 0.24 / 0.21 / 0.21 |
| 75 | −5.02 / −6.70 / −8.75 | 0.05 / 0.06 / 0.03 | 0.24 / 0.21 / 0.21 |
| 62 | −5.03 / −6.72 / −8.77 | 0.03 / 0.05 / 0.04 | 0.24 / 0.21 / 0.21 |
| 50 | −5.03 / −6.74 / −8.79 | 0.02 / 0.03 / 0.03 | 0.24 / 0.21 / 0.21 |
| 40 | −5.04 / −6.74 / −8.80 | 0.02 / 0.02 / 0.04 | 0.24 / 0.21 / 0.21 |
